# The filling of voids for S1: Ba4SnW3O14

Its self-consistent runs, the preliminary ones and those for corrections included. Energies and band edges depend on the cutoff and k-points, and different programs and functionals share no zero
| Program | Functional | Cutoff (eV) | Cell | Å³/atom | k-points | Energy (eV) | Pressure (GPa) | Largest force (eV/Å) |
| --- | --- | --- | --- | --- | --- | --- | --- | --- |
| VASP | r2scan+rvv10 (spin) | 500 | Ba4Sn1W3O14 | 15.258 | 8 | −434.75094 |  | 0.0365 |
| VASP | r2scan+rvv10 | 600 | Ba4Sn1W3O14 | 15.237 | 6 | −434.78411 | 0.026 | 0.0081 |
| VASP | r2scan+rvv10 (spin) | 500 | Ba4Sn1W3O14Li2 | 15.263 | 6 | −442.17819 |  | 4.6317 |
| VASP | r2scan+rvv10 (spin) | 600 | Ba4Sn1W3O14Li2 | 15.116 | 6 | −443.78515 | −0.008 | 0.0357 |
| VASP | r2scan+rvv10 (spin) | 600 | Ba4Sn1W3O14Li2 | 15.075 | 6 | −443.78506 | 0.054 | 0.0219 |
| VASP | r2scan+rvv10 (spin) | 600 | Ba4Sn1W3O14Li2 | 15.075 | 34 | −443.79375 | 0.098 | 0.0375 |
| VASP | r2scan+rvv10 (spin) | 500 | Ba4Sn1W3O14Li1 | 14.557 | 10 | −438.85579 |  | 1.1519 |
| VASP | r2scan+rvv10 (spin) | 600 | Ba4Sn1W3O14Li1 | 14.645 | 10 | −439.33570 | 0.029 | 0.0238 |
| VASP | r2scan+rvv10 (spin) | 600 | Ba4Sn1W3O14Li1 | 14.645 | 68 | −439.33557 | 0.025 | 0.0207 |
| VASP | r2scan+rvv10 (spin) | 500 | Ba4Sn1W3O14Li1 | 14.645 | 10 | −439.29421 |  | 0.0227 |
| VASP | r2scan+rvv10 (spin) | 600 | Ba4Sn1W3O14Li1 | 14.685 | 19 | −439.33645 | 0.002 | 0.0051 |
| VASP | r2scan+rvv10 (spin) | 600 | Ba4Sn1W3O14Li1 | 14.685 | 52 | −439.33667 | −0.001 | 0.0089 |
| VASP | r2scan+rvv10 | 500 | Ba4Sn1W3O14Li1 | 14.685 | 19 | −439.07649 |  | 0.7443 |
| VASP | r2scan+rvv10 (spin) | 500 | Ba4Sn1W3O14Li1 | 14.685 | 19 | −439.29658 |  | 0.0192 |
| VASP | r2scan+rvv10 (spin) | 600 | Ba4Sn1W3O14Li1 | 14.685 | 42 | −439.33665 | 0.016 | 0.0087 |
| VASP | r2scan+rvv10 | 600 | Ba4Sn1W3O14Li1 | 14.718 | 19 | −439.21502 | −0.018 | 0.0099 |
| VASP | r2scan+rvv10 | 600 | Ba4Sn1W3O14Li1 | 14.700 | 36 | −439.22123 | −0.009 | 0.0042 |
| VASP | r2scan+rvv10 | 600 | Ba4Sn1W3O14Li1 | 14.700 | 76 | −439.22095 | −0.007 | 0.0049 |
| VASP | r2scan+rvv10 (spin) | 500 | Ba1Sn1O3 | 14.081 | 10 | −81.70146 |  | 0.0000 |
| VASP | r2scan+rvv10 | 600 | Ba1Sn1O3 | 13.992 | 8 | −81.70229 | 0.021 | 0.0000 |
| VASP | r2scan+rvv10 | 600 | Ba1Sn1O3 | 13.992 | 20 | −81.71220 | 0.075 | 0.0000 |
| VASP | r2scan+rvv10 (spin) | 500 | Ba6W4O18 | 14.838 | 6 | −563.83253 |  | 0.0820 |
| VASP | r2scan+rvv10 | 600 | Ba6W4O18 | 14.630 | 6 | −563.89474 | −0.031 | 0.0174 |
| VASP | r2scan+rvv10 | 600 | Ba6W4O18 | 14.630 | 12 | −563.89476 | −0.027 | 0.0175 |
| VASP | r2scan+rvv10 (spin) | 500 | Ba2W2O8 | 16.883 | 8 | −241.88504 |  | 0.1497 |
| VASP | r2scan+rvv10 | 600 | Ba2W2O8 | 16.572 | 5 | −241.91965 | −0.151 | 0.0100 |
| VASP | r2scan+rvv10 | 600 | Ba2W2O8 | 16.572 | 24 | −241.92040 | −0.120 | 0.0096 |
| VASP | r2scan+rvv10 (spin) | 500 | Li8W2O10 | 8.845 | 19 | −245.04758 |  | 0.0996 |
| VASP | r2scan+rvv10 | 600 | Li8W2O10 | 8.727 | 10 | −245.11262 | 0.015 | 0.0358 |
| VASP | r2scan+rvv10 | 600 | Li8W2O10 | 8.727 | 62 | −245.11316 | 0.026 | 0.0354 |
| VASP | r2scan+rvv10 (spin) | 500 | Ba2Sn2O6 | 14.090 | 13 | −163.39391 |  | 0.1596 |
| VASP | r2scan+rvv10 | 600 | Ba2Sn2O6 | 13.990 | 8 | −163.40121 | 0.055 | 0.0260 |
| VASP | r2scan+rvv10 | 600 | Ba2Sn2O6 | 13.990 | 27 | −163.42052 | 0.094 | 0.0295 |
| VASP | r2scan+rvv10 (spin) | 500 | Ba2W2O8 | 16.811 | 14 | −241.83627 |  | 0.5511 |
| VASP | r2scan+rvv10 | 600 | Ba2W2O8 | 16.542 | 8 | −241.91957 | −0.037 | 0.0166 |
| VASP | r2scan+rvv10 | 600 | Ba2W2O8 | 16.542 | 40 | −241.92045 | −0.040 | 0.0167 |
| VASP | r2scan+rvv10 (spin) | 500 | Li4Sn2O6 | 9.649 | 15 | −124.82999 |  | 0.0298 |
| VASP | r2scan+rvv10 | 600 | Li4Sn2O6 | 9.570 | 10 | −124.84734 | 0.087 | 0.0088 |
| VASP | r2scan+rvv10 | 600 | Li4Sn2O6 | 9.570 | 60 | −124.85030 | 0.079 | 0.0086 |
| VASP | r2scan+rvv10 (spin) | 500 | Ba10Li4W6O30 | 13.802 | 4 | −927.29283 |  | 0.6035 |
| VASP | r2scan+rvv10 | 600 | Ba10Li4W6O30 | 13.519 | 3 | −927.54477 | −0.002 | 0.0180 |
| VASP | r2scan+rvv10 | 600 | Ba10Li4W6O30 | 13.519 | 12 | −927.56829 | −0.016 | 0.0158 |
| VASP | r2scan+rvv10 (spin) | 600 | Ba4Sn1W3O14Li1 | 14.685 | 42 | −439.33664 | 0.009 | 0.0149 |
